# Excerpts of the DFT runs: Mn3Sn2SO9

Calculated with VASP (r²SCAN+rVV10).

The nominal charges in Mn3Sn2SO9 are Mn +4, Sn +4, S -2 and O -2.

VASP, the last line of OSZICAR for every state that had DFT:
polymorph S1, state S1, 30 atoms: 1 F= -.36600345E+03 E0= -.36600345E+03  d E =-.335062E-22  mag=    30.0000
    E0 / atoms = -366.00345 / 30 = -12.20012 eV
polymorph S2, state S2, 30 atoms: 1 F= -.36585462E+03 E0= -.36585462E+03  d E =-.397701E-17  mag=    30.0000
    E0 / atoms = -365.85462 / 30 = -12.19515 eV
polymorph S21, state S21, 30 atoms: 1 F= -.36577162E+03 E0= -.36577162E+03  d E =-.375788E-12  mag=    30.0005
    E0 / atoms = -365.77162 / 30 = -12.19239 eV
polymorph S4, state S4, 60 atoms: 1 F= -.73135812E+03 E0= -.73135812E+03  d E =-.757601E-14  mag=    60.0012
    E0 / atoms = -731.35812 / 60 = -12.18930 eV
polymorph S5, state S5, 60 atoms: 1 F= -.73135089E+03 E0= -.73135089E+03  d E =-.182076E-13  mag=    59.9995
    E0 / atoms = -731.35089 / 60 = -12.18918 eV
polymorph S3, state S3, 15 atoms: 1 F= -.18282229E+03 E0= -.18282229E+03  d E =-.122497E-63  mag=    14.9999
    E0 / atoms = -182.82229 / 15 = -12.18815 eV
polymorph S7, state S7, 45 atoms: 1 F= -.54834832E+03 E0= -.54834832E+03  d E =-.479176E-29  mag=    45.0042
    E0 / atoms = -548.34832 / 45 = -12.18552 eV
polymorph S9, state S9, 45 atoms: 1 F= -.54834504E+03 E0= -.54834504E+03  d E =-.839795E-67  mag=    45.0031
    E0 / atoms = -548.34504 / 45 = -12.18545 eV
polymorph S8, state S8, 45 atoms: 1 F= -.54831099E+03 E0= -.54831099E+03  d E =-.188256E-18  mag=    45.0029
    E0 / atoms = -548.31099 / 45 = -12.18469 eV
polymorph S6, state S6, 60 atoms: 1 F= -.73106627E+03 E0= -.73106627E+03  d E =-.254527E-66  mag=    59.9996
    E0 / atoms = -731.06627 / 60 = -12.18444 eV

VASP's OSZICAR for state S1:
       N       E                     dE             d eps       ncg     rms          rms(c)
DAV:   1     0.862792263192E+04    0.86279E+04   -0.84076E+04 28424   0.895E+03
DAV:   2     0.338571931769E+04   -0.52422E+04   -0.45749E+04 22440   0.229E+03
DAV:   3     0.674741265697E+03   -0.27110E+04   -0.25539E+04 25440   0.103E+03
DAV:   4    -0.151456062461E+03   -0.82620E+03   -0.75601E+03 29476   0.690E+02
DAV:   5    -0.395008889262E+03   -0.24355E+03   -0.22322E+03 30230   0.525E+02
DAV:   6    -0.469694006947E+03   -0.74685E+02   -0.69596E+02 31272   0.310E+02    0.638E+01
DAV:   7    -0.354396528126E+03    0.11530E+03   -0.21535E+02 27868   0.244E+02    0.438E+01
DAV:   8    -0.362701412636E+03   -0.83049E+01   -0.12475E+02 31280   0.114E+02    0.321E+01
DAV:   9    -0.364024383474E+03   -0.13230E+01   -0.36477E+01 30640   0.101E+02    0.167E+01
DAV:  10    -0.365620351497E+03   -0.15960E+01   -0.13181E+01 30920   0.390E+01    0.134E+01
DAV:  11    -0.365993492150E+03   -0.37314E+00   -0.32931E+00 30520   0.247E+01    0.700E+00
DAV:  12    -0.365986479484E+03    0.70127E-02   -0.81576E-01 31080   0.127E+01    0.435E+00
DAV:  13    -0.366003329612E+03   -0.16850E-01   -0.26127E-01 31280   0.543E+00    0.237E+00
DAV:  14    -0.366013478967E+03   -0.10149E-01   -0.81162E-02 30488   0.410E+00    0.274E+00
DAV:  15    -0.366004255468E+03    0.92235E-02   -0.26736E-02 30654   0.325E+00    0.968E-01
DAV:  16    -0.366003588454E+03    0.66701E-03   -0.17169E-02 31248   0.123E+00    0.567E-01
DAV:  17    -0.366003421106E+03    0.16735E-03   -0.31265E-03 30054   0.575E-01    0.245E-01
DAV:  18    -0.366003384565E+03    0.36541E-04   -0.15790E-03 31000   0.403E-01    0.128E-01
DAV:  19    -0.366003417268E+03   -0.32704E-04   -0.32977E-04 27334   0.247E-01    0.511E-02
DAV:  20    -0.366003456218E+03   -0.38949E-04   -0.11542E-04 19672   0.139E-01    0.333E-02
DAV:  21    -0.366003451980E+03    0.42378E-05   -0.61434E-05 17612   0.798E-02
   1 F= -.36600345E+03 E0= -.36600345E+03  d E =-.335062E-22  mag=    30.0000

VASP's OUTCAR for state S1, positions and forces, with the atoms in the order O O O O O O O O O O O O O O O O O O S S Mn Mn Mn Mn Mn Mn Sn Sn Sn Sn:
 POSITION                                       TOTAL-FORCE (eV/Angst)
 -----------------------------------------------------------------------------------
     -5.02344     -1.10678     -5.41323         0.016262     -0.004233      0.003496
     -7.15694      2.44964     -5.61396        -0.018835      0.002086      0.000038
     -0.06690     -2.80095     -1.40381         0.016874     -0.003755      0.001823
     -2.17355     -1.11827     -4.47229        -0.017289     -0.011757     -0.007914
      0.55582     -2.91363     -4.31250         0.000000      0.003287      0.000000
     -1.91285     -3.77999     -3.18772        -0.016262     -0.004233     -0.003496
      0.00000     -0.25608      0.00000         0.000000      0.005732     -0.000000
     -6.86939     -0.12774     -7.19714        -0.016874     -0.003755     -0.001823
     -4.76273      1.55494     -4.12866         0.017289     -0.011757      0.007914
      0.22066     -0.22357     -2.98699         0.018835      0.002086     -0.000038
     -4.96888     -1.00308     -2.17460        -0.009265     -0.013146     -0.003007
     -1.96740     -3.67629     -6.42635         0.009265     -0.013146      0.003007
     -5.37453     -3.18015     -1.26714         0.005614     -0.007108      0.006090
     -1.56175     -0.50694     -7.33381        -0.005614     -0.007108     -0.006090
     -4.85139      1.75657     -6.87240         0.010554      0.001341      0.005501
     -4.62513     -1.15455     -8.51390        -0.012197      0.004439      0.001146
     -2.31115     -3.82776     -0.08705         0.012197      0.004439     -0.001146
     -2.08489     -0.91664     -1.72855        -0.010554      0.001341     -0.005501
     -2.19698      0.80686     -7.70655        -0.016539      0.012637      0.005969
     -4.73930     -1.86635     -0.89440         0.016539      0.012637     -0.005969
     -3.44243     -2.54808     -5.34052        -0.001977      0.012576     -0.002800
     -6.54421      0.80597     -0.19541         0.000635      0.003502     -0.011623
     -0.39207     -1.86724     -8.40554        -0.000635      0.003502      0.011623
     -3.49385      0.12513     -3.26043         0.001977      0.012576      0.002800
     -6.08383     -2.09551     -3.66618        -0.002414      0.002074      0.017635
     -0.85246     -4.76872     -4.93477         0.002414      0.002074     -0.017635
     -0.88953     -4.63814     -1.53982         0.004522     -0.003848      0.002084
     -0.87211     -1.97611     -3.14854         0.003645      0.000684      0.001131
     -6.06418      0.69710     -5.45241        -0.003645      0.000684     -0.001131
     -6.04676     -1.96492     -7.06113        -0.004522     -0.003848     -0.002084
 -----------------------------------------------------------------------------------
    total drift:                               -0.000139      0.007329     -0.000015
